# Local structure and the atoms' vibrations: TiMn2Se4O2, polymorph S27

The nominal charges in TiMn2Se4O2 are Ti +4, Mn +4, Se -2 and O -2.

Local structure and the atoms' vibrations of polymorph S27: near contacts, from the learned potential's harmonic phonons
| Pair | Contacts in the primitive cell | Mean length (Å) | Static variance (Å²) | Thermal σ² at 20 K (Å²) | At 300 K | Range of lengths (Å) | Range of σ² at 300 K |
| --- | --- | --- | --- | --- | --- | --- | --- |
| Ti–O | 8 | 1.943 | 0.0000 | 0.0037 | 0.0077 | 1.933 to 1.949 | 0.0075 to 0.0079 |
| Mn–O | 8 | 2.251 | 0.0002 | 0.0055 | 0.0134 | 2.232 to 2.269 | 0.0118 to 0.0149 |
| Ti–Se | 4 | 2.584 | 0.0001 | 0.0028 | 0.0073 | 2.576 to 2.592 | 0.0070 to 0.0075 |
| Mn–Se from 2.71 Å | 16 | 2.744 | 0.0002 | 0.0037 | 0.0123 | 2.714 to 2.763 | 0.0105 to 0.0141 |
| Mn–Se from 3.28 Å | 2 | 3.276 | 0.0000 | 0.0055 | 0.0312 | 3.276 to 3.276 | 0.0312 to 0.0312 |
| Se–Se | 4 | 2.349 | 0.0030 | 0.0017 | 0.0035 | 2.294 to 2.403 | 0.0028 to 0.0041 |

The atoms' vibrations in S27, where β is the reduced partition function ratio for a nominal isotope one unit heavier than the element's mean mass
| Element | Kinetic energy at 300 K (meV) | Mean force constant (N/m) | 1000 ln β per mass unit at 300 K | At 600 K |
| --- | --- | --- | --- | --- |
| O | 51.41 | 176 | 28.74 | 7.69 |
| Ti | 44.75 | 239 | 4.73 | 1.23 |
| Mn | 40.41 | 72 | 1.13 | 0.29 |
| Se | 40.54 | 113 | 0.85 | 0.22 |

Limits and warnings
The motion is harmonic, so the peaks are symmetric. These values have no error bar of their own.
The potential has no spins, so magnetic order, its heat capacity and its coupling to the lattice are left out.
In S27 52% of the rms force at 600 K isn't harmonic, so its values at that temperature and above are rough.
For Ti in S27 45% of the rms force isn't harmonic at 300 K, so that element's motion is rough from there.
No separate long-range electric term is added to the phonons, so the splitting of longitudinal from transverse optical modes is missing at Γ and rough near it.

Wall time and hardware
The phonons, the pair distributions and the neutron spectra together, in the learned potential, for S27 (18 atoms in the cell): 19 s on one H100 and 20 CPU cores, both shared with up to five other calculations.
